# Thermal expansion and heat capacity: RbVPo3, polymorph S4

The nominal charges in RbVPo3 are Rb +1, V +5 and Po -2.

Thermal expansion and heat capacity of polymorph S4, from harmonic phonons in PET-MAD
| At 300 K | Value | Error bar | The bar covers |
| --- | --- | --- | --- |
| Volume expansion, first order (10⁻⁶/K) | 94.8 | ±4.6 | supercell, mesh and strain; the overall force ratio to DFT |
| Grüneisen parameter, αBV/Cv | 1.15 | ±0.05 | supercell, mesh and strain; the overall force ratio to DFT |
| Cp (J/(K mol of atoms)) | 25.51 | ±0.43 | supercell, mesh and strain; the expansion's bar |
| Vibrational entropy (J/(K mol of atoms)) | 53.72 | ±0.35 | supercell, mesh and strain; the overall force ratio to DFT |
| Static bulk modulus (GPa) | 12.7 | ±0.3 | supercell, mesh and strain; the overall force ratio to DFT |
| Cp (J/(g K)) | 0.167 | ±0.003 | supercell, mesh and strain; the expansion's bar |
| Debye temperature of the hot limit, from the mean square frequency (K) | 225 | not calculated | nothing |

Linear expansion of S4 at 300 K, to first order (10⁻⁶/K)
| Run | Along a | Along b | Along c | Least principal value | Middle | Greatest |
| --- | --- | --- | --- | --- | --- | --- |
| Main | 62.4 | 23.1 | 23.6 | −17.3 | 5.5 | 106.6 |
| Repeated with other settings | 30.4 | 2.2 | 42.2 | 2.1 | 29.5 | 59.0 |

Against temperature
| T (K) | Volume expansion, first order (10⁻⁶/K) | Volume expansion, quasi-harmonic over volume (10⁻⁶/K) | Cp, first order (J/(g K)) | Bulk modulus, quasi-harmonic over volume (GPa) |
| --- | --- | --- | --- | --- |
| 100 | 91.2 | none | 0.139 | none |
| 200 | 94.3 | none | 0.160 | none |
| 300 | 94.8 | none | 0.167 | none |

Sources of the error bar on the first-order volume expansion of S4, added in quadrature
| Source | Arithmetic | Change (10⁻⁶/K) |
| --- | --- | --- |
| supercell, mesh and strain | 90.59 − 94.83 | −4.24 |
| the overall force ratio to DFT | 94.83 × (0.98²/0.98 − 1) | −1.90 |

Limits and warnings
No bar covers anharmonicity beyond the quasi-harmonic level or the functional's error. The test against DFT enters only as overall ratios of the forces in a fixed cell, and strains nothing, so the potential's error can be far over these bars, most of all in the bulk modulus. Over all directions, the two runs' linear expansions of S4 differ by up to 66.6 × 10⁻⁶/K, or 54% of the range of the main run's principal values, so the anisotropy isn't resolved.
For S4 the route over volume gave too little to compare with, so the expansion's bar lacks the two theories' difference, which may be its largest part.
For these phonons DFT's structure of S4 was relaxed afresh in PET-MAD, which changed it by 3.2% in volume and up to 0.32 Å in an atom's place. The phonons are those of the result, which can differ from the search's structure too.
In S4 49% of the rms force at 600 K isn't harmonic, so its values at that temperature and above are rough.
For Rb in S4 47% of the rms force isn't harmonic at 300 K, so that element's motion is rough from there.
No separate long-range electric term is added to the phonons, so the splitting of longitudinal from transverse optical modes is missing at Γ and rough near it.
Values above room temperature assume that the phase survives. The electrons' heat capacity is left out.

Potential
The potential here is PET-MAD (pet-mad-s v1.6.0), an open one that learned r²SCAN and covers these elements. It has no spin–orbit coupling, and no bar covers that. Po is given a mass of 208.98, and the heat and damage of radioactive decay are left out.

Wall time and hardware
The relaxation and the phonons at rest, under strain and at each volume, with their tests, in PET-MAD, for S4 (25 atoms in the cell): 373 s on 60 CPU cores, of which the potential used 32.


